# Thermal expansion and heat capacity: Os5Pd3, polymorph S7

Os5Pd3 is treated as an alloy, with no charges.

Thermal expansion and heat capacity of polymorph S7, from harmonic phonons in the learned potential
| At 300 K | Value | Error bar | The bar covers |
| --- | --- | --- | --- |
| Volume expansion, first order (10⁻⁶/K) | 20.0 | ±1.0 | supercell, mesh and strain; the two theories |
| Volume expansion, quasi-harmonic over volume (10⁻⁶/K) | 21.0 | ±1.0 | the two theories; the fit's range |
| Grüneisen parameter, αBV/Cv | 2.15 | ±0.10 | supercell, mesh and strain; the two theories |
| Cp (J/(K mol of atoms)) | 23.98 | ±0.03 | supercell, mesh and strain; the expansion's bar |
| Vibrational entropy (J/(K mol of atoms)) | 33.06 | ±0.01 | supercell, mesh and strain |
| Static bulk modulus (GPa) | 296.9 | ±0.2 | supercell, mesh and strain |
| Bulk modulus, quasi-harmonic over volume (GPa) | 283.8 | ±1.0 | the fit's range |
| Cp (J/(g K)) | 0.151 | ±0.001 | supercell, mesh and strain; the expansion's bar |
| Debye temperature of the hot limit, from the mean square frequency (K) | 308 | not calculated | nothing |

Linear expansion of S7 at 300 K, to first order (10⁻⁶/K)
| Run | Along a | Along b | Along c | Least principal value | Middle | Greatest |
| --- | --- | --- | --- | --- | --- | --- |
| Main | 5.9 | 5.9 | 8.2 | 5.9 | 5.9 | 8.2 |
| Repeated with other settings | 5.9 | 5.9 | 8.2 | 5.9 | 5.9 | 8.2 |

Against temperature
| T (K) | Volume expansion, first order (10⁻⁶/K) | Volume expansion, quasi-harmonic over volume (10⁻⁶/K) | Cp, first order (J/(g K)) | Bulk modulus, quasi-harmonic over volume (GPa) |
| --- | --- | --- | --- | --- |
| 100 | 13.7 | 14.0 | 0.102 | 292.1 |
| 200 | 18.8 | 19.4 | 0.141 | 288.1 |
| 300 | 20.0 | 21.0 | 0.151 | 283.8 |
| 400 | 20.5 | 21.8 | 0.155 | 279.4 |
| 600 | 20.8 | 23.0 | 0.159 | 270.5 |
| 900 | 21.0 | 24.5 | 0.163 | 256.8 |

Sources of the error bar on the first-order volume expansion of S7, added in quadrature
| Source | Arithmetic | Change (10⁻⁶/K) |
| --- | --- | --- |
| supercell, mesh and strain | 20.00 − 20.03 | −0.03 |
| the two theories | 21.00 − 20.03 | 0.97 |

Limits and warnings
No bar covers anharmonicity beyond the quasi-harmonic level or the functional's error.
Values above room temperature assume that the phase survives. The electrons' heat capacity is left out.

Wall time and hardware
The relaxation and the phonons at rest, under strain and at each volume, with their tests, in the learned potential, for S7 (16 atoms in the cell): 178 s on one H100 and 20 CPU cores, both shared with up to five other calculations.
